# Searches of neighbouring compositions: K2Tl2Ag2Sn9Au3Cl27

DFT here is VASP in r²SCAN+rVV10. “The potential” is a learned interatomic potential.

Ag2SnCl6, as DFT relaxed it:
R-3; a 6.643, b 6.643, c 16.903, α 90.0, β 90.0, γ 120.0
Ag 6c 0.000 0.000 0.302
Sn 3a 0.000 0.000 0.000
Cl 18f 0.034 0.716 0.084
Ag has 6 Cl at 2.64–2.91 Å; Sn has 6 Cl at 2.46 Å.

The relaxation of Ag2SnCl6 on the coarser k-mesh, printed by the script:
step   energy/eV  volume/Å³  force/(eV/Å)  pressure/GPa  cycles
   1   -105.0687    213.093        0.2915         1.032      10
   2  -105.06841    217.382        0.2884         0.597      13
   3  -105.09275    215.309        0.0093         0.086      12

VASP's OSZICAR for Ag2SnCl6, on the final 5×4×4 k-mesh:
       N       E                     dE             d eps       ncg     rms          rms(c)
DAV:   1    -0.105172326260E+03   -0.10517E+03   -0.33201E+00  8186   0.208E+01    0.287E+00
DAV:   2    -0.105085741765E+03    0.86584E-01   -0.45997E-01  8807   0.137E+01    0.171E+00
DAV:   3    -0.105094031152E+03   -0.82894E-02   -0.16469E-01  9494   0.399E+00    0.868E-01
DAV:   4    -0.105093552738E+03    0.47841E-03   -0.32319E-02  9310   0.298E+00    0.453E-01
DAV:   5    -0.105093108616E+03    0.44412E-03   -0.39887E-03  9213   0.135E+00    0.479E-02
DAV:   6    -0.105093126872E+03   -0.18256E-04   -0.42692E-04  9037   0.194E-01    0.604E-02
DAV:   7    -0.105093117370E+03    0.95019E-05   -0.23719E-05  6909   0.360E-02    0.405E-02
DAV:   8    -0.105093108193E+03    0.91771E-05   -0.23272E-05  6245   0.102E-01    0.831E-03
DAV:   9    -0.105093110080E+03   -0.18875E-05   -0.97133E-06  4624   0.254E-02
   1 F= -.10509311E+03 E0= -.10509311E+03  d E =-.463384E-33

KTlSn4Cl10, as DFT relaxed it:
P1; a 8.000, b 8.899, c 14.337, α 82.7, β 73.8, γ 63.3
K 0.983 0.990 0.985
K 0.977 0.499 0.490
Tl 0.485 0.245 0.738
Tl 0.502 0.745 0.238
Sn 0.903 0.710 0.770
Sn 0.046 0.448 0.028
Sn 0.331 0.335 0.205
Sn 0.565 0.523 0.946
Sn 0.888 0.155 0.270
Sn 0.053 0.967 0.528
Sn 0.401 0.780 0.704
Sn 0.540 0.042 0.447
Cl 0.745 0.375 0.111
Cl 0.244 0.621 0.862
Cl 0.550 0.242 0.957
Cl 0.709 0.499 0.713
Cl 0.034 0.330 0.876
Cl 0.774 0.740 0.013
Cl 0.401 0.429 0.345
Cl 0.273 0.643 0.103
Cl 0.959 0.497 0.268
Cl 0.205 0.580 0.627
Cl 0.744 0.869 0.613
Cl 0.249 0.115 0.364
Cl 0.545 0.749 0.462
Cl 0.741 0.992 0.207
Cl 0.038 0.846 0.372
Cl 0.768 0.247 0.517
Cl 0.430 0.909 0.848
Cl 0.258 0.159 0.599
Cl 0.940 0.990 0.763
Cl 0.194 0.060 0.130
K has 10 Cl at 3.23–3.52 Å; Tl has 10 Cl at 3.33–3.45 Å; Sn has 3 or 4 Cl at 2.54–3.09 Å (uncounted ones from 3.11).

The relaxation of KTlSn4Cl10 on the coarser k-mesh, printed by the script:
step   energy/eV  volume/Å³  force/(eV/Å)  pressure/GPa  cycles
   1  -474.50459    867.739        0.1909         0.735      12
   2  -474.50239    885.207        0.1947         0.433      11
   3  -474.54376    875.812        0.0153         0.069      15

VASP's OSZICAR for KTlSn4Cl10, on the final 4×3×2 k-mesh:
       N       E                     dE             d eps       ncg     rms          rms(c)
DAV:   1    -0.479245838216E+03   -0.47925E+03   -0.44148E+01  9464   0.424E+01    0.957E+00
DAV:   2    -0.475124233632E+03    0.41216E+01   -0.93492E+00  9952   0.291E+01    0.443E+00
DAV:   3    -0.474490135540E+03    0.63410E+00   -0.46952E+00 10240   0.133E+01    0.143E+00
DAV:   4    -0.474543454925E+03   -0.53319E-01   -0.54429E-01 10392   0.597E+00    0.105E+00
DAV:   5    -0.474555884415E+03   -0.12429E-01   -0.10434E-01 10520   0.262E+00    0.618E-01
DAV:   6    -0.474551335454E+03    0.45490E-02   -0.21016E-02 10496   0.158E+00    0.296E-01
DAV:   7    -0.474551413222E+03   -0.77767E-04   -0.10251E-02 10288   0.450E-01    0.135E-01
DAV:   8    -0.474550966330E+03    0.44689E-03   -0.11896E-03 10192   0.327E-01    0.778E-02
DAV:   9    -0.474550839532E+03    0.12680E-03   -0.53699E-04  7904   0.125E-01    0.466E-02
DAV:  10    -0.474550610819E+03    0.22871E-03   -0.58058E-05  5384   0.816E-02    0.232E-02
DAV:  11    -0.474550675626E+03   -0.64807E-04   -0.95132E-05  6472   0.691E-02    0.200E-02
DAV:  12    -0.474550671674E+03    0.39520E-05   -0.10245E-05  4064   0.468E-02
   1 F= -.47455067E+03 E0= -.47455067E+03  d E =-.896280E-61

AgSn2Cl5, as DFT relaxed it:
Pnnm; a 8.133, b 11.653, c 8.579, α 90.0, β 90.0, γ 90.0
Ag 4e 0.500 0.500 0.748
Sn 4g 0.466 0.174 0.000
Sn 4g 0.040 0.674 0.000
Cl 4f 0.000 0.500 0.794
Cl 8h 0.826 0.204 0.718
Cl 4g 0.661 0.401 0.000
Cl 4g 0.808 0.943 0.000
Ag has 6 Cl at 2.72–2.79 Å; Sn has 4 or 5 Cl at 2.59–3.08 Å.

The relaxation of AgSn2Cl5 on the coarser k-mesh, printed by the script:
step   energy/eV  volume/Å³  force/(eV/Å)  pressure/GPa  cycles
   1  -418.54688    804.853        0.2034         0.718      12
   2  -418.54734    821.051        0.2043         0.263      20
   3    -418.584    813.054        0.0126         0.073      15

VASP's OSZICAR for AgSn2Cl5, on the final 3×3×2 k-mesh:
       N       E                     dE             d eps       ncg     rms          rms(c)
DAV:   1    -0.418570331805E+03   -0.41857E+03   -0.85439E+00  5888   0.294E+01    0.367E+00
DAV:   2    -0.418589791766E+03   -0.19460E-01   -0.14141E+00  6160   0.112E+01    0.242E+00
DAV:   3    -0.418579553192E+03    0.10239E-01   -0.27230E-01  6288   0.537E+00    0.130E+00
DAV:   4    -0.418594837054E+03   -0.15284E-01   -0.13202E-01  6456   0.149E+00    0.617E-01
DAV:   5    -0.418596704945E+03   -0.18679E-02   -0.21413E-02  6496   0.841E-01    0.169E-01
DAV:   6    -0.418596674362E+03    0.30583E-04   -0.26723E-03  6360   0.478E-01    0.130E-01
DAV:   7    -0.418596305817E+03    0.36855E-03   -0.88770E-04  6288   0.198E-01    0.512E-02
DAV:   8    -0.418596095450E+03    0.21037E-03   -0.29825E-04  5248   0.120E-01    0.219E-02
DAV:   9    -0.418596008937E+03    0.86513E-04   -0.13954E-05  2712   0.415E-02    0.156E-02
DAV:  10    -0.418595930758E+03    0.78179E-04   -0.84550E-06  2496   0.611E-02    0.485E-03
DAV:  11    -0.418595923558E+03    0.71995E-05   -0.79795E-06  2448   0.375E-02
   1 F= -.41859592E+03 E0= -.41859592E+03  d E =-.101472E-14

AgSnCl3, as DFT relaxed it:
Pnma; a 7.839, b 9.568, c 6.589, α 90.0, β 90.0, γ 90.0
Ag 4b 0.500 0.000 0.000
Sn 4c 0.055 0.750 0.035
Cl 8d 0.826 0.937 0.145
Cl 4c 0.440 0.750 0.834
Ag has 6 Cl at 2.67–2.79 Å; Sn has 3 Cl at 2.59–2.64 Å.

The relaxation of AgSnCl3 on the coarser k-mesh, printed by the script:
step   energy/eV  volume/Å³  force/(eV/Å)  pressure/GPa  cycles
   1  -260.94451    490.525        0.1845         0.612      10
   2  -260.93518      500.4        0.1844        -0.087      32
   3  -260.97159    493.619        0.0164         0.046      16
   4  -260.97216    494.191        0.0062         0.033      17

VASP's OSZICAR for AgSnCl3, on the final 4×3×3 k-mesh:
       N       E                     dE             d eps       ncg     rms          rms(c)
DAV:   1    -0.260917857467E+03   -0.26092E+03   -0.49242E+00  5704   0.176E+01    0.245E+00
DAV:   2    -0.260945531008E+03   -0.27674E-01   -0.55297E-01  6432   0.856E+00    0.177E+00
DAV:   3    -0.260968437030E+03   -0.22906E-01   -0.17119E-01  6280   0.312E+00    0.698E-01
DAV:   4    -0.260970398002E+03   -0.19610E-02   -0.30906E-02  6200   0.219E+00    0.329E-01
DAV:   5    -0.260971217690E+03   -0.81969E-03   -0.73177E-03  6288   0.578E-01    0.778E-02
DAV:   6    -0.260971167414E+03    0.50276E-04   -0.11653E-03  6400   0.309E-01    0.509E-02
DAV:   7    -0.260970994248E+03    0.17317E-03   -0.23514E-04  5512   0.123E-01    0.177E-02
DAV:   8    -0.260970921139E+03    0.73109E-04   -0.31952E-05  3424   0.755E-02    0.594E-03
DAV:   9    -0.260970856667E+03    0.64472E-04   -0.16241E-05  3000   0.468E-02    0.307E-03
DAV:  10    -0.260970861171E+03   -0.45039E-05   -0.50718E-06  2400   0.518E-02
   1 F= -.26097086E+03 E0= -.26097086E+03  d E =-.546235E-15

SnCl4, as DFT relaxed it:
C2/c; a 11.844, b 5.303, c 10.497, α 90.0, β 116.5, γ 90.0
Sn 4e 0.000 0.742 0.750
Cl 8f 0.873 0.991 0.811
Cl 8f 0.873 0.506 0.060
Sn has 4 Cl at 2.30 Å.

The relaxation of SnCl4 on the coarser k-mesh, printed by the script:
step   energy/eV  volume/Å³  force/(eV/Å)  pressure/GPa  cycles
   1  -106.10914    333.225        0.0257        -0.517      10
   2  -106.13429    326.605        0.0326        -0.428      12
   3  -106.19266    307.718        0.0354        -0.144      13
   4  -106.20582    292.222        0.0431         0.249      14
   5  -106.20628    294.739        0.0158         0.051      10
   6  -106.20684    296.328        0.0065         0.012      11
   7  -106.20719    294.925        0.0045         0.065      10

VASP's OSZICAR for SnCl4, on the final 5×4×3 k-mesh:
       N       E                     dE             d eps       ncg     rms          rms(c)
DAV:   1    -0.106202173092E+03   -0.10620E+03   -0.20641E+00  5956   0.164E+01    0.319E+00
DAV:   2    -0.106201893782E+03    0.27931E-03   -0.12715E-01  5956   0.384E+00    0.196E+00
DAV:   3    -0.106207760928E+03   -0.58671E-02   -0.37623E-02  6588   0.294E+00    0.320E-01
DAV:   4    -0.106207281765E+03    0.47916E-03   -0.38908E-03  6484   0.826E-01    0.188E-01
DAV:   5    -0.106207242483E+03    0.39282E-04   -0.40504E-04  5764   0.179E-01    0.133E-01
DAV:   6    -0.106207193776E+03    0.48707E-04   -0.38587E-05  5260   0.193E-01    0.396E-02
DAV:   7    -0.106207150478E+03    0.43298E-04   -0.13157E-05  3532   0.347E-02    0.520E-03
DAV:   8    -0.106207159388E+03   -0.89101E-05   -0.82931E-07  2572   0.374E-02    0.357E-03
DAV:   9    -0.106207155714E+03    0.36742E-05   -0.59833E-07  2460   0.156E-02    0.367E-03
DAV:  10    -0.106207161412E+03   -0.56982E-05   -0.63108E-07  2556   0.348E-02    0.870E-04
DAV:  11    -0.106207161020E+03    0.39130E-06   -0.42032E-07  2348   0.129E-02
   1 F= -.10620716E+03 E0= -.10620716E+03  d E =-.269996E-24

AgCl, as DFT relaxed it:
Fm-3m; a 5.501, b 5.501, c 5.501, α 90.0, β 90.0, γ 90.0
Ag 4a 0.000 0.000 0.000
Cl 4b 0.500 0.000 0.000
Ag has 6 Cl at 2.75 Å.

The relaxation of AgCl on the coarser k-mesh, printed by the script:
step  energy/eV  volume/Å³  force/(eV/Å)  pressure/GPa  cycles
   1  -25.82283     42.888             0        -1.427       8
   2  -25.82828     42.036             0        -0.418      12
   3   -25.8289     41.612             0         0.152      11

VASP's OSZICAR for AgCl, on the final 7×7×7 k-mesh:
       N       E                     dE             d eps       ncg     rms          rms(c)
DAV:   1    -0.258388770981E+02   -0.25839E+02   -0.69300E-01  1616   0.733E+00    0.960E-01
DAV:   2    -0.258319065239E+02    0.69706E-02   -0.34863E-02  1920   0.233E+00    0.648E-01
DAV:   3    -0.258307514346E+02    0.11551E-02   -0.31037E-03  1952   0.574E-01    0.261E-01
DAV:   4    -0.258305818717E+02    0.16956E-03   -0.91029E-04  1888   0.461E-01    0.364E-02
DAV:   5    -0.258305673550E+02    0.14517E-04   -0.91339E-05  1968   0.148E-01    0.170E-02
DAV:   6    -0.258305715452E+02   -0.41901E-05   -0.65612E-06  1952   0.157E-02    0.820E-03
DAV:   7    -0.258305732684E+02   -0.17232E-05   -0.80796E-07  1744   0.570E-03    0.143E-03
DAV:   8    -0.258305732794E+02   -0.10985E-07   -0.10670E-07  1184   0.411E-03
   1 F= -.25830573E+02 E0= -.25830573E+02  d E =-.128356E-15

K2SnCl6, as DFT relaxed it:
Fm-3m; a 9.876, b 9.876, c 9.876, α 90.0, β 90.0, γ 90.0
K 8c 0.250 0.250 0.750
Sn 4a 0.000 0.000 0.000
Cl 24e 0.753 0.000 0.000
K has 12 Cl at 3.49 Å; Sn has 6 Cl at 2.44 Å.

The relaxation of K2SnCl6 on the coarser k-mesh, printed by the script:
step  energy/eV  volume/Å³  force/(eV/Å)  pressure/GPa  cycles
   1  -90.99026    250.026        0.0108        -0.587      11
   2  -91.00461    245.059        0.0084         -0.25      10
   3  -91.00812    240.799        0.0018         0.104      10

VASP's OSZICAR for K2SnCl6, on the final 4×4×4 k-mesh:
       N       E                     dE             d eps       ncg     rms          rms(c)
DAV:   1    -0.910114807155E+02   -0.91011E+02   -0.15075E+00  1192   0.122E+01    0.232E+00
DAV:   2    -0.910065681204E+02    0.49126E-02   -0.12363E-01  1432   0.451E+00    0.168E+00
DAV:   3    -0.910099575844E+02   -0.33895E-02   -0.32052E-02  1444   0.247E+00    0.485E-01
DAV:   4    -0.910100287410E+02   -0.71157E-04   -0.38634E-03  1384   0.700E-01    0.345E-01
DAV:   5    -0.910099301993E+02    0.98542E-04   -0.64885E-04  1344   0.159E-01    0.142E-01
DAV:   6    -0.910099514046E+02   -0.21205E-04   -0.11020E-04  1400   0.115E-01    0.520E-02
DAV:   7    -0.910099330472E+02    0.18357E-04   -0.15797E-05  1056   0.407E-02    0.165E-02
DAV:   8    -0.910099356740E+02   -0.26268E-05   -0.20084E-06   840   0.145E-02
   1 F= -.91009936E+02 E0= -.91009936E+02  d E =-.135859E-21

Ag3Au5, as DFT relaxed it:
Cmmm; a 8.351, b 8.453, c 3.896, α 90.0, β 90.0, γ 90.0
Ag 2b 0.500 0.000 0.000
Ag 4h 0.749 0.000 0.500
Au 2a 0.000 0.000 0.000
Au 4e 0.250 0.250 0.000
Au 4j 0.500 0.249 0.500
Ag has 12 neighbours at 2.85–2.98 Å; Au has 12 neighbours at 2.86–2.98 Å.

The relaxation of Ag3Au5 on the coarser k-mesh, printed by the script:
step   energy/eV  volume/Å³  force/(eV/Å)  pressure/GPa  cycles
   1  -303.79693    141.161         0.004        -3.522       9
   2  -303.86089    139.281        0.0081        -1.826      11
   3  -303.89577     138.27        0.0155        -0.806      11
   4  -303.89634    137.489        0.0148         0.032      11
   5  -303.89777    137.505        0.0043          0.05      11

VASP's OSZICAR for Ag3Au5, on the final 9×6×6 k-mesh:
       N       E                     dE             d eps       ncg     rms          rms(c)
DAV:   1    -0.304008636207E+03   -0.30401E+03   -0.36589E+00 19084   0.225E+01    0.939E+00
DAV:   2    -0.303937904933E+03    0.70731E-01   -0.29669E-01 22995   0.736E+00    0.576E+00
DAV:   3    -0.303937445701E+03    0.45923E-03   -0.94937E-02 22299   0.280E+00    0.128E+00
DAV:   4    -0.303934830081E+03    0.26156E-02   -0.23278E-02 17652   0.257E+00    0.259E-01
DAV:   5    -0.303934798222E+03    0.31860E-04   -0.28038E-03 16378   0.118E+00    0.939E-02
DAV:   6    -0.303934859412E+03   -0.61190E-04   -0.49851E-04 22044   0.270E-01    0.801E-02
DAV:   7    -0.303934880249E+03   -0.20838E-04   -0.39105E-05 18114   0.103E-01    0.879E-03
DAV:   8    -0.303934884332E+03   -0.40825E-05   -0.91419E-06 10140   0.447E-02    0.459E-03
DAV:   9    -0.303934884890E+03   -0.55803E-06   -0.18534E-06  7523   0.206E-02
   1 F= -.30393488E+03 E0= -.30392679E+03  d E =-.161873E-01

The lowest states of the two searches for KTlSnCl6, in the potential:
group  atoms  Å³/atom  meV/atom
P-1       36    26.68       0.0
P-1       36    26.68       0.0
P1        27    26.55       0.0
P1        27    26.55       0.0
P1        27    26.62       0.0
P1        36    26.66       0.1
P1        36    26.66       0.2
P1        36    26.66       0.3
P1        36    26.64       0.3
P-1       36    26.65       0.3
P-1       36    26.65       0.3
P21       18    26.66       0.3

The lowest of them:
P-1; a 6.964, b 12.099, c 12.109, α 70.3, β 89.8, γ 89.9
K 2i 0.010 0.361 0.888
K 2i 0.496 0.108 0.138
Tl 2i 0.494 0.616 0.635
Tl 2i 0.003 0.865 0.389
Sn 1e 0.500 0.500 0.000
Sn 1g 0.000 0.500 0.500
Sn 1a 0.000 0.000 0.000
Sn 1f 0.500 0.000 0.500
Cl 2i 0.237 0.104 0.379
Cl 2i 0.547 0.382 0.875
Cl 2i 0.290 0.350 0.124
Cl 2i 0.725 0.138 0.373
Cl 2i 0.966 0.621 0.623
Cl 2i 0.774 0.405 0.117
Cl 2i 0.784 0.127 0.857
Cl 2i 0.528 0.877 0.379
Cl 2i 0.733 0.380 0.601
Cl 2i 0.271 0.120 0.903
Cl 2i 0.959 0.121 0.122
Cl 2i 0.219 0.373 0.642
K has 10 Cl at 3.19–3.76 Å; Tl has 11 or 12 Cl at 3.26–3.86 Å; Sn has 6 Cl at 2.42–2.43 Å.

The lowest states of the two searches for KAgSnCl6, in the potential:
group  atoms  Å³/atom  meV/atom
C2/c      18    25.18       0.0
C2/c      18    25.18       0.0
P-1       36    25.38       6.4
P-1       18    25.55       6.8
P-1       18    25.54       6.8
P1        27    25.40       7.3
P-1       18    25.46       8.0
P-1       18    25.46       8.0
P1        27    25.31       8.2
P-1       54    25.58       9.9
P-1       18    25.64      10.0
P1        36    25.57      10.2

The lowest of them:
C2/c; a 9.823, b 9.015, c 10.238, α 90.0, β 91.0, γ 90.0
K 4e 0.500 0.978 0.250
Ag 4e 0.500 0.518 0.750
Sn 4d 0.250 0.750 0.000
Cl 8f 0.310 0.724 0.769
Cl 8f 0.517 0.686 0.433
Cl 8f 0.309 0.993 0.497
K has 10 Cl at 3.18–3.55 Å; Ag has 4 Cl at 2.64 Å; Sn has 6 Cl at 2.39–2.45 Å.

The lowest states of the two searches for TlAgSnCl6, in the potential:
group  atoms  Å³/atom  meV/atom
P-1       36    25.44       0.0
C2/c      18    25.54       1.6
C2/c      18    25.54       1.6
P-1       36    25.34       1.8
P1        36    25.38       2.0
P-1       18    25.62       2.6
P-1       36    25.63       2.6
P1        36    25.48       3.7
P-1       18    25.45       3.9
P-1       18    25.76       6.5
P21/c     36    25.89       7.7
P1        36    25.71       8.1

The lowest of them:
P1; a 6.718, b 6.895, c 22.852, α 95.6, β 92.3, γ 119.1
Tl 0.921 0.894 0.811
Tl 0.552 0.139 0.697
Tl 0.197 0.365 0.553
Tl 0.825 0.606 0.440
Ag 0.242 0.558 0.952
Ag 0.505 0.944 0.298
Ag 0.005 0.986 0.194
Ag 0.742 0.517 0.057
Sn 0.592 0.306 0.890
Sn 0.875 0.752 0.625
Sn 0.154 0.195 0.360
Sn 0.373 0.751 0.125
Cl 0.753 0.226 0.975
Cl 0.711 0.860 0.547
Cl 0.684 0.671 0.943
Cl 0.213 0.859 0.574
Cl 0.705 0.375 0.572
Cl 0.223 0.146 0.929
Cl 0.039 0.644 0.704
Cl 0.444 0.401 0.806
Cl 0.045 0.129 0.678
Cl 0.969 0.471 0.853
Cl 0.483 0.948 0.833
Cl 0.537 0.645 0.676
Cl 0.302 0.100 0.445
Cl 0.225 0.828 0.036
Cl 0.264 0.553 0.417
Cl 0.761 0.943 0.096
Cl 0.315 0.403 0.073
Cl 0.777 0.030 0.397
Cl 0.522 0.675 0.214
Cl 0.993 0.276 0.276
Cl 0.432 0.099 0.177
Cl 0.524 0.356 0.322
Cl 0.063 0.831 0.308
Cl 0.986 0.559 0.155
Tl has 10 Cl at 3.09–3.63 Å; Ag has 5 or 6 Cl at 2.59–3.06 Å; Sn has 6 Cl at 2.41–2.45 Å.

The lowest states of the two searches for Ag2SnCl6, in the potential:
group  atoms  Å³/atom  meV/atom
R-3        9    23.68       0.0
R-3        9    23.68       0.0
P-3       36    23.87       2.0
P-1       18    23.81       2.0
P-1       18    23.82       2.0
P-1       36    23.88       2.5
P-1       27    23.84       2.6
P1        54    23.94       2.7
P1        36    23.92       3.1
P3        54    24.05       3.2
P-1       36    23.95       3.5
P-1        9    23.86       3.6

The lowest of them:
R-3; a 6.621, b 6.621, c 16.840, α 90.0, β 90.0, γ 120.0
Ag 6c 0.667 0.333 0.037
Sn 3a 0.000 0.000 0.000
Cl 18f 0.629 0.016 0.250
Ag has 6 Cl at 2.63–2.96 Å; Sn has 6 Cl at 2.43 Å.

The lowest states of the two searches for AgSnCl3, in the potential:
group  atoms  Å³/atom  meV/atom
Pnma      20    24.53       0.0
Pnma      20    24.53       0.0
Pna21     20    24.71       4.8
Pna21     20    24.72       4.8
P21       10    24.62       5.1
P21       10    24.61       5.1
Cc        20    24.56       5.4
Cc        10    24.53       5.6
Cc        10    24.52       5.6
P21       30    24.77       5.7
P1        30    24.55       6.2
P21       30    24.58       6.7

The lowest of them:
Pnma; a 7.801, b 9.507, c 6.614, α 90.0, β 90.0, γ 90.0
Ag 4b 0.500 0.000 0.000
Sn 4c 0.054 0.750 0.032
Cl 8d 0.827 0.936 0.147
Cl 4c 0.434 0.750 0.830
Ag has 6 Cl at 2.68–2.80 Å; Sn has 3 Cl at 2.57–2.61 Å.

The lowest states of the two searches for AgSn2Cl5, in the potential:
group  atoms  Å³/atom  meV/atom
Pnnm      32    25.15       0.0
Pnnm      32    25.14       0.0
Cmc21     64    25.25       2.8
C2/m      64    25.26       3.3
C2/c      16    25.02       4.4
C2/c      16    25.02       4.4
Cmc21     32    25.28       5.3
Cmc21     32    25.28       5.3
P1        64    25.19       5.8
C2/c      64    25.16       6.3
C2        32    25.14       6.4
Pba2      16    25.01       7.3

The lowest of them:
Pnnm; a 8.072, b 11.649, c 8.559, α 90.0, β 90.0, γ 90.0
Ag 4e 0.500 0.500 0.748
Sn 4g 0.465 0.174 0.000
Sn 4g 0.039 0.673 0.000
Cl 4f 0.000 0.500 0.795
Cl 8h 0.824 0.206 0.717
Cl 4g 0.661 0.400 0.000
Cl 4g 0.808 0.943 0.000
Ag has 6 Cl at 2.71–2.80 Å; Sn has 4 or 5 Cl at 2.56–3.07 Å.

The lowest states of the two searches for KTlSn4Cl10, in the potential:
group  atoms  Å³/atom  meV/atom
C2        32    27.12       0.0
P1        32    27.10       0.0
P1        32    27.10       0.0
P1        32    27.07       0.0
P1        32    27.12       0.1
P1        32    27.12       0.1
C2/c      32    26.80       0.2
Cccm      32    26.77       0.3
P1        32    26.78       0.3
P1        32    26.79       0.3
Aem2      32    26.80       0.3
Cm        32    26.79       0.3

The lowest of them:
P1; a 7.988, b 8.874, c 14.274, α 82.8, β 73.8, γ 63.3
K 0.033 0.008 0.985
K 0.532 0.502 0.490
Tl 0.777 0.755 0.737
Tl 0.262 0.256 0.238
Sn 0.328 0.288 0.770
Sn 0.927 0.551 0.028
Sn 0.465 0.668 0.205
Sn 0.490 0.475 0.947
Sn 0.845 0.844 0.270
Sn 0.419 0.035 0.528
Sn 0.894 0.221 0.705
Sn 0.013 0.959 0.447
Cl 0.143 0.625 0.111
Cl 0.893 0.377 0.863
Cl 0.493 0.755 0.958
Cl 0.580 0.499 0.713
Cl 0.090 0.667 0.876
Cl 0.212 0.261 0.013
Cl 0.256 0.571 0.344
Cl 0.621 0.360 0.104
Cl 0.771 0.506 0.269
Cl 0.166 0.420 0.629
Cl 0.641 0.132 0.613
Cl 0.385 0.887 0.364
Cl 0.992 0.250 0.462
Cl 0.051 0.007 0.207
Cl 0.591 0.152 0.371
Cl 0.713 0.755 0.517
Cl 0.722 0.090 0.847
Cl 0.140 0.843 0.599
Cl 0.299 0.011 0.762
Cl 0.677 0.941 0.131
K has 10 Cl at 3.21–3.53 Å; Tl has 10 Cl at 3.32–3.46 Å; Sn has 3 or 4 Cl at 2.52–2.96 Å.

The lowest states of the two searches for SnAuCl3, in the potential:
group  atoms  Å³/atom  meV/atom
P-1       10    27.47       0.0
P-1       10    27.48       0.0
P21/c     20    27.50       0.3
P1        10    27.36       2.3
P-1       20    27.71       2.5
P1        10    27.55       3.0
P-1       10    26.52       3.4
P-1       10    28.43       4.4
P-1       10    28.36      10.0
P21/c     20    25.94      10.9
P-1       10    25.69      11.0
Cc        10    28.05      11.7

The lowest of them:
P-1; a 5.879, b 6.761, c 7.117, α 76.7, β 88.5, γ 86.4
Sn 2i 0.526 0.279 0.292
Au 2i 0.868 0.564 0.741
Cl 2i 0.760 0.589 0.236
Cl 2i 0.749 0.128 0.083
Cl 2i 0.711 0.131 0.586
Sn has 3 Cl at 2.32–2.52 Å; Au has 1 Cl at 2.35 Å; Sn–Au contacts of 2.48 Å.
